# A search for hops corrected by DFT for F1-1: CsAlSnAs2

Its self-consistent runs
| Program | Functional | Cutoff (eV) | Cell | Å³/atom | k-points | Energy (eV) | Pressure (GPa) | Largest force (eV/Å) |
| --- | --- | --- | --- | --- | --- | --- | --- | --- |
| VASP | r2scan+rvv10 (charge -2) | 600 | Cs12Al12Sn11As24 | 30.948 | 2 | −1029.94736 | 0.757 | 0.2485 |
| VASP | r2scan+rvv10 (charge -2) | 600 | Cs12Al12Sn11As24 | 30.948 | 2 | −1029.99765 | 0.632 | 0.0423 |
| VASP | r2scan+rvv10 (charge -2) | 600 | Cs12Al12Sn11As24 | 30.948 | 2 | −1027.32996 | 1.019 | 1.3019 |
| VASP | r2scan+rvv10 (charge -2) | 600 | Cs12Al12Sn11As24 | 30.948 | 2 | −1027.53230 | 0.946 | 1.3546 |
| VASP | r2scan+rvv10 (charge -2) | 600 | Cs12Al12Sn11As24 | 30.948 | 2 | −1027.32251 | 0.984 | 0.4588 |
| VASP | r2scan+rvv10 (charge -2) | 600 | Cs12Al12Sn11As24 | 30.948 | 2 | −1027.55285 | 0.911 | 0.4209 |
| VASP | r2scan+rvv10 (charge -2) | 600 | Cs12Al12Sn11As24 | 30.948 | 2 | −1027.65040 | 0.790 | 0.2781 |
| VASP | r2scan+rvv10 (charge -2) | 600 | Cs12Al12Sn11As24 | 30.948 | 2 | −1027.72706 | 0.754 | 0.3659 |
| VASP | r2scan+rvv10 (charge -2) | 600 | Cs12Al12Sn11As24 | 30.948 | 2 | −1027.88725 | 0.628 | 0.3370 |
| VASP | r2scan+rvv10 (charge -2) | 600 | Cs12Al12Sn11As24 | 30.948 | 2 | −1028.01284 | 0.577 | 0.3895 |
| VASP | r2scan+rvv10 (charge -2) | 600 | Cs12Al12Sn11As24 | 30.948 | 2 | −1028.04546 | 0.605 | 0.3878 |
| VASP | r2scan+rvv10 (charge -2) | 600 | Cs12Al12Sn11As24 | 30.948 | 2 | −1028.01778 | 0.608 | 0.3787 |
| VASP | r2scan+rvv10 (charge -2) | 600 | Cs12Al12Sn11As24 | 30.948 | 2 | −1027.93552 | 0.632 | 0.4890 |
